# A comparison of methods: CsAl3HgH12 (part 1 of 2)

The nominal charges in CsAl3HgH12 are Cs +1, Al +3, Hg +2 and H -1.

VASP's OUTCAR for polymorph F1, relaxed in r2SCAN+D3(BJ)
  FREE ENERGIE OF THE ION-ELECTRON SYSTEM (eV)
  ---------------------------------------------------
  free  energy   TOTEN  =      -280.93222727 eV
  energy  without entropy=     -280.93222727  energy(sigma->0) =     -280.93222727
 Edisp (eV)   -1.75297
  in kB      -4.84025    -2.66977    -1.95788     0.03340     0.41943    -0.00294
  external pressure =       -3.16 kB  Pullay stress =        0.00 kB
 VOLUME and BASIS-vectors are now :
 -----------------------------------------------------------------------------
  energy-cutoff  :      600.00
  volume of cell :      419.80
      direct lattice vectors                 reciprocal lattice vectors
     5.812447409  0.000055021 -0.001080421     0.172044485 -0.000354920 -0.000463317
     0.016191164  7.852394440 -0.002957003    -0.000004777  0.127342464 -0.019215438
     0.027631399  1.387833197  9.197290664     0.000020209  0.000040900  0.108721439
  length of vectors
     5.812447510  7.852411689  9.301451502     0.172045475  0.128784068  0.108721449

VASP's OUTCAR for polymorph F1, relaxed in r2SCAN+D4
  FREE ENERGIE OF THE ION-ELECTRON SYSTEM (eV)
  ---------------------------------------------------
  free  energy   TOTEN  =      -280.50978674 eV
  energy  without entropy=     -280.50978674  energy(sigma->0) =     -280.50978674
  Edisp (eV):   -1.31532
  in kB      -5.29133    -3.16354    -2.40563     0.02522     0.39136     0.02961
  external pressure =       -3.62 kB  Pullay stress =        0.00 kB
 VOLUME and BASIS-vectors are now :
 -----------------------------------------------------------------------------
  energy-cutoff  :      600.00
  volume of cell :      424.69
      direct lattice vectors                 reciprocal lattice vectors
     5.828031718  0.000246960 -0.001871989     0.171584390 -0.000359318 -0.000437725
     0.016493796  7.879714932 -0.002853608    -0.000011517  0.126901247 -0.019113377
     0.026507311  1.392797930  9.247318656     0.000034731  0.000039087  0.108133468
  length of vectors
     5.828032024  7.879732711  9.351657128     0.171585325  0.128332567  0.108133481

VASP's OUTCAR for polymorph F1, relaxed in r2SCAN+rVV10
  FREE ENERGIE OF THE ION-ELECTRON SYSTEM (eV)
  ---------------------------------------------------
  free  energy   TOTEN  =      -275.86361270 eV
  energy  without entropy=     -275.86361270  energy(sigma->0) =     -275.86361270
  in kB      -4.97305    -2.83213    -2.00128     0.00890     0.46018    -0.02187
  external pressure =       -3.27 kB  Pullay stress =        0.00 kB
 VOLUME and BASIS-vectors are now :
 -----------------------------------------------------------------------------
  energy-cutoff  :      600.00
  volume of cell :      420.79
      direct lattice vectors                 reciprocal lattice vectors
     5.822208710  0.002767610  0.002083592     0.171756408 -0.000271287 -0.000433895
     0.012406066  7.869135620 -0.009161784    -0.000053440  0.127056212 -0.019439482
     0.025416705  1.404958226  9.182719758    -0.000039025  0.000126828  0.108880901
  length of vectors
     5.822209741  7.869150733  9.289612251     0.171757170  0.128534732  0.108880982

VASP's OUTCAR for polymorph F2, relaxed in r2SCAN+D3(BJ)
  FREE ENERGIE OF THE ION-ELECTRON SYSTEM (eV)
  ---------------------------------------------------
  free  energy   TOTEN  =      -280.86235995 eV
  energy  without entropy=     -280.86235995  energy(sigma->0) =     -280.86235995
 Edisp (eV)   -1.75308
  in kB      -2.57815    -3.08526    -2.84966     0.00610    -0.08847    -0.02368
  external pressure =       -2.84 kB  Pullay stress =        0.00 kB
 VOLUME and BASIS-vectors are now :
 -----------------------------------------------------------------------------
  energy-cutoff  :      600.00
  volume of cell :      419.54
      direct lattice vectors                 reciprocal lattice vectors
     5.808336691  0.000174933 -0.001034722     0.172175987  0.000007703  0.054222426
    -0.000028838  7.845979985 -0.001023005     0.000003441  0.127459132  0.040861664
    -2.899373450 -2.951556838  9.206987867     0.000019350  0.000014163  0.108623789
  length of vectors
     5.808336786  7.845980052 10.093893191     0.180512166  0.133848818  0.108623792

VASP's OUTCAR for polymorph F2, relaxed in r2SCAN+D4
  FREE ENERGIE OF THE ION-ELECTRON SYSTEM (eV)
  ---------------------------------------------------
  free  energy   TOTEN  =      -280.43321749 eV
  energy  without entropy=     -280.43321749  energy(sigma->0) =     -280.43321749
  Edisp (eV):   -1.30903
  in kB      -2.32315    -2.83358    -2.52643    -0.00092    -0.15859    -0.00298
  external pressure =       -2.56 kB  Pullay stress =        0.00 kB
 VOLUME and BASIS-vectors are now :
 -----------------------------------------------------------------------------
  energy-cutoff  :      600.00
  volume of cell :      424.08
      direct lattice vectors                 reciprocal lattice vectors
     5.818939505 -0.000015952  0.000431301     0.171848629  0.000002151  0.053840843
    -0.000287143  7.867049432  0.000602160    -0.000002659  0.127109353  0.040580394
    -2.902251547 -2.957484544  9.263493722    -0.000008001 -0.000008263  0.107945487
  length of vectors
     5.818939521  7.867049460 10.148009401     0.180085501  0.133429967  0.107945488

VASP's OUTCAR for polymorph F2, relaxed in r2SCAN+rVV10
  FREE ENERGIE OF THE ION-ELECTRON SYSTEM (eV)
  ---------------------------------------------------
  free  energy   TOTEN  =      -275.79150728 eV
  energy  without entropy=     -275.79150728  energy(sigma->0) =     -275.79150728
  in kB      -2.46082    -2.98895    -2.58398    -0.01516     0.18473    -0.01756
  external pressure =       -2.68 kB  Pullay stress =        0.00 kB
 VOLUME and BASIS-vectors are now :
 -----------------------------------------------------------------------------
  energy-cutoff  :      600.00
  volume of cell :      419.98
      direct lattice vectors                 reciprocal lattice vectors
     5.818221483 -0.000938243  0.004933364     0.171919767  0.000054357 -0.054167809
     0.000992442  7.858451994  0.011035699     0.000055089  0.127308755 -0.040758109
     2.895264953  2.941596978  9.192049384    -0.000092335 -0.000152872  0.108867673
  length of vectors
     5.818223650  7.858459806 10.076176051     0.180251382  0.133674027  0.108867819

VASP's OUTCAR for polymorph F3, relaxed in r2SCAN+D3(BJ)
  FREE ENERGIE OF THE ION-ELECTRON SYSTEM (eV)
  ---------------------------------------------------
  free  energy   TOTEN  =      -280.71773399 eV
  energy  without entropy=     -280.71773399  energy(sigma->0) =     -280.71773399
 Edisp (eV)   -1.73833
  in kB      -2.68223    -4.15603    -2.44982     0.00000     0.00000    -0.27579
  external pressure =       -3.10 kB  Pullay stress =        0.00 kB
 VOLUME and BASIS-vectors are now :
 -----------------------------------------------------------------------------
  energy-cutoff  :      600.00
  volume of cell :      424.61
      direct lattice vectors                 reciprocal lattice vectors
     0.000000000 -5.791565231  0.000000000     0.000000000 -0.172664895  0.000000000
    -7.927805815  0.000000000 -0.002985558    -0.126130574  0.000000000 -0.020533211
     1.505382230  0.000000000 -9.247200749     0.000040723  0.000000000 -0.108134205
  length of vectors
     5.791565231  7.927806377  9.368932562     0.172664895  0.127790979  0.108134212

VASP's OUTCAR for polymorph F3, relaxed in r2SCAN+D4
  FREE ENERGIE OF THE ION-ELECTRON SYSTEM (eV)
  ---------------------------------------------------
  free  energy   TOTEN  =      -280.30281230 eV
  energy  without entropy=     -280.30281230  energy(sigma->0) =     -280.30281230
  Edisp (eV):   -1.31273
  in kB      -2.54148    -3.99035    -2.55307     0.00000     0.00000    -0.18158
  external pressure =       -3.03 kB  Pullay stress =        0.00 kB
 VOLUME and BASIS-vectors are now :
 -----------------------------------------------------------------------------
  energy-cutoff  :      600.00
  volume of cell :      428.48
      direct lattice vectors                 reciprocal lattice vectors
    -0.000000000 -5.804310485  0.000000000    -0.000000000 -0.172285753  0.000000000
    -7.946118060  0.000000000 -0.002035976    -0.125842373  0.000000000 -0.020454387
     1.509971539 -0.000000000 -9.289860533     0.000027580 -0.000000000 -0.107639760
  length of vectors
     5.804310485  7.946118321  9.411775750     0.172285753  0.127493862  0.107639763

VASP's OUTCAR for polymorph F3, relaxed in r2SCAN+rVV10
  FREE ENERGIE OF THE ION-ELECTRON SYSTEM (eV)
  ---------------------------------------------------
  free  energy   TOTEN  =      -275.63525238 eV
  energy  without entropy=     -275.63525238  energy(sigma->0) =     -275.63525238
  in kB      -2.84041    -4.23090    -2.72109     0.00000     0.00000    -0.39179
  external pressure =       -3.26 kB  Pullay stress =        0.00 kB
 VOLUME and BASIS-vectors are now :
 -----------------------------------------------------------------------------
  energy-cutoff  :      600.00
  volume of cell :      425.43
      direct lattice vectors                 reciprocal lattice vectors
    -0.000000000 -5.799835445  0.000000000    -0.000000000 -0.172418685  0.000000000
    -7.942261157  0.000000000 -0.103123443    -0.125619936  0.000000000 -0.022241898
     1.631501878 -0.000000000 -9.214553644     0.001405859 -0.000000000 -0.108275059
  length of vectors
     5.799835445  7.942930614  9.357873542     0.172418685  0.127573784  0.108284185

VASP's OUTCAR for polymorph S109, relaxed in r2SCAN+D3(BJ)
  FREE ENERGIE OF THE ION-ELECTRON SYSTEM (eV)
  ---------------------------------------------------
  free  energy   TOTEN  =      -280.36106389 eV
  energy  without entropy=     -280.36106389  energy(sigma->0) =     -280.36106389
 Edisp (eV)   -1.58921
  in kB      -2.24344    -2.41413    -2.45731    -0.05147    -0.10441    -0.00525
  external pressure =       -2.37 kB  Pullay stress =        0.00 kB
 VOLUME and BASIS-vectors are now :
 -----------------------------------------------------------------------------
  energy-cutoff  :      600.00
  volume of cell :      457.89
      direct lattice vectors                 reciprocal lattice vectors
     7.543318746  0.004916055  0.003917838     0.132544097  0.008138273  0.035126073
    -0.482425340  7.903340944 -0.010730293    -0.000098039  0.126563450  0.029951559
    -1.924001625 -1.819339479  7.681511750    -0.000067739  0.000172645  0.130206632
  length of vectors
     7.543321365  7.918058311  8.125109301     0.137360876  0.130059264  0.130206764

VASP's OUTCAR for polymorph S109, relaxed in r2SCAN+D4
  FREE ENERGIE OF THE ION-ELECTRON SYSTEM (eV)
  ---------------------------------------------------
  free  energy   TOTEN  =      -279.98236446 eV
  energy  without entropy=     -279.98236446  energy(sigma->0) =     -279.98236446
  Edisp (eV):   -1.19852
  in kB      -2.31588    -2.52230    -2.41128     0.05983    -0.03803    -0.12445
  external pressure =       -2.42 kB  Pullay stress =        0.00 kB
 VOLUME and BASIS-vectors are now :
 -----------------------------------------------------------------------------
  energy-cutoff  :      600.00
  volume of cell :      462.45
      direct lattice vectors                 reciprocal lattice vectors
     7.557293601  0.003582375  0.014096022     0.132253733  0.008132497  0.034802231
    -0.484732096  7.934091029 -0.011963194    -0.000115412  0.126076317  0.029834662
    -1.916905781 -1.826568524  7.711359323    -0.000241933  0.000180726  0.129661491
  length of vectors
     7.557307596  7.948893557  8.153278049     0.136997747  0.129558319  0.129661842

VASP's OUTCAR for polymorph S109, relaxed in r2SCAN+rVV10
  FREE ENERGIE OF THE ION-ELECTRON SYSTEM (eV)
  ---------------------------------------------------
  free  energy   TOTEN  =      -275.30086849 eV
  energy  without entropy=     -275.30086849  energy(sigma->0) =     -275.30086849
  in kB      -2.29258    -2.64546    -2.63283    -0.18548    -0.07945     0.11356
  external pressure =       -2.52 kB  Pullay stress =        0.00 kB
 VOLUME and BASIS-vectors are now :
 -----------------------------------------------------------------------------
  energy-cutoff  :      600.00
  volume of cell :      457.43
      direct lattice vectors                 reciprocal lattice vectors
     7.534382311  0.000708127 -0.030683248     0.132865626  0.008158990  0.034748631
    -0.487759938  7.928407074  0.003417039     0.000109893  0.126122617  0.029895251
    -1.893163935 -1.815198857  7.664952440     0.000531820 -0.000023565  0.130589727
  length of vectors
     7.534444821  7.943397268  8.101266103     0.137576564  0.129617331  0.130590812

VASP's OUTCAR for polymorph S21, relaxed in r2SCAN+D3(BJ)
  FREE ENERGIE OF THE ION-ELECTRON SYSTEM (eV)
  ---------------------------------------------------
  free  energy   TOTEN  =      -280.69172609 eV
  energy  without entropy=     -280.69172609  energy(sigma->0) =     -280.69172609
 Edisp (eV)   -1.70482
  in kB      -2.66732    -2.95680    -2.18455    -0.02120     0.00868    -0.02087
  external pressure =       -2.60 kB  Pullay stress =        0.00 kB
 VOLUME and BASIS-vectors are now :
 -----------------------------------------------------------------------------
  energy-cutoff  :      600.00
  volume of cell :      432.56
      direct lattice vectors                 reciprocal lattice vectors
     5.785817950  0.000460991  0.001878219     0.172853530 -0.000167274 -0.052698134
     0.002119005  7.887231092 -0.018085035    -0.000003073  0.126737589 -0.021639742
     2.890541538  1.618051553  9.476040390    -0.000034267  0.000241912  0.105498455
  length of vectors
     5.785818273  7.887252111 10.038359562     0.180708229  0.128571750  0.105498738

VASP's OUTCAR for polymorph S21, relaxed in r2SCAN+D4
  FREE ENERGIE OF THE ION-ELECTRON SYSTEM (eV)
  ---------------------------------------------------
  free  energy   TOTEN  =      -280.28449411 eV
  energy  without entropy=     -280.28449411  energy(sigma->0) =     -280.28449411
  Edisp (eV):   -1.27350
  in kB      -3.18944    -3.50750    -2.31525    -0.01649    -0.11928    -0.01953
  external pressure =       -3.00 kB  Pullay stress =        0.00 kB
 VOLUME and BASIS-vectors are now :
 -----------------------------------------------------------------------------
  energy-cutoff  :      600.00
  volume of cell :      440.22
      direct lattice vectors                 reciprocal lattice vectors
     5.800275772  0.000245605  0.001979451     0.172423365 -0.000299634 -0.052032014
     0.001828858  7.905376119 -0.039463820     0.000001825  0.126391211 -0.021030257
     2.897859967  1.596258664  9.593718042    -0.000035568  0.000519973  0.104159102
  length of vectors
     5.800276115  7.905474832 10.148155496     0.180103407  0.128128880  0.104160406

VASP's OUTCAR for polymorph S21, relaxed in r2SCAN+rVV10
  FREE ENERGIE OF THE ION-ELECTRON SYSTEM (eV)
  ---------------------------------------------------
  free  energy   TOTEN  =      -275.61836584 eV
  energy  without entropy=     -275.61836584  energy(sigma->0) =     -275.61836584
  in kB      -3.35139    -3.43090    -2.41160    -0.01403     0.04555    -0.04307
  external pressure =       -3.06 kB  Pullay stress =        0.00 kB
 VOLUME and BASIS-vectors are now :
 -----------------------------------------------------------------------------
  energy-cutoff  :      600.00
  volume of cell :      431.91
      direct lattice vectors                 reciprocal lattice vectors
     5.797364508 -0.002070565  0.007218916     0.172558882  0.002244869 -0.052928657
     0.000909010  7.902634275  0.338138907     0.000066173  0.127252201 -0.016643046
     2.892881011  1.238883177  9.483963348    -0.000133706 -0.004538728  0.106074825
  length of vectors
     5.797369372  7.909865184  9.992454797     0.180507755  0.128335957  0.106171966

VASP's OUTCAR for polymorph S35, relaxed in r2SCAN+D3(BJ)
  FREE ENERGIE OF THE ION-ELECTRON SYSTEM (eV)
  ---------------------------------------------------
  free  energy   TOTEN  =      -280.71536050 eV
  energy  without entropy=     -280.71536050  energy(sigma->0) =     -280.71536050
 Edisp (eV)   -1.72559
  in kB      -4.51092    -2.63114    -2.81442    -0.12462    -0.40563     0.10694
  external pressure =       -3.32 kB  Pullay stress =        0.00 kB
 VOLUME and BASIS-vectors are now :
 -----------------------------------------------------------------------------
  energy-cutoff  :      600.00
  volume of cell :      427.44
      direct lattice vectors                 reciprocal lattice vectors
     5.830861846  0.006349897 -0.006774638     0.171504487  0.003220975  0.005818735
    -0.148370149  7.897360531  0.001537253    -0.000111640  0.126618090  0.022592288
    -0.283812413 -1.656455135  9.282172025     0.000125192 -0.000018619  0.107733910
  length of vectors
     5.830869239  7.898754295  9.433085953     0.171633392  0.128617902  0.107733985

VASP's OUTCAR for polymorph S35, relaxed in r2SCAN+D4
  FREE ENERGIE OF THE ION-ELECTRON SYSTEM (eV)
  ---------------------------------------------------
  free  energy   TOTEN  =      -280.30282741 eV
  energy  without entropy=     -280.30282741  energy(sigma->0) =     -280.30282741
  Edisp (eV):   -1.30213
  in kB      -4.18156    -2.25229    -2.36431    -0.15129    -0.37407     0.13954
  external pressure =       -2.93 kB  Pullay stress =        0.00 kB
 VOLUME and BASIS-vectors are now :
 -----------------------------------------------------------------------------
  energy-cutoff  :      600.00
  volume of cell :      431.17
      direct lattice vectors                 reciprocal lattice vectors
     5.841154394  0.010017670 -0.007163353     0.171200825  0.003104495  0.005800721
    -0.143680296  7.914335394  0.004856097    -0.000189158  0.126335799  0.022432247
    -0.285949727 -1.656338932  9.325896590     0.000131600 -0.000063400  0.107221071
  length of vectors
     5.841167377  7.915640994  9.476158140     0.171327198  0.128312025  0.107221170

VASP's OUTCAR for polymorph S35, relaxed in r2SCAN+rVV10
  FREE ENERGIE OF THE ION-ELECTRON SYSTEM (eV)
  ---------------------------------------------------
  free  energy   TOTEN  =      -275.63737367 eV
  energy  without entropy=     -275.63737367  energy(sigma->0) =     -275.63737367
  in kB      -4.37371    -2.60476    -2.86225    -0.04984    -0.40145     0.09158
  external pressure =       -3.28 kB  Pullay stress =        0.00 kB
 VOLUME and BASIS-vectors are now :
 -----------------------------------------------------------------------------
  energy-cutoff  :      600.00
  volume of cell :      427.70
      direct lattice vectors                 reciprocal lattice vectors
     5.841590696  0.008392244 -0.003000820     0.171183854  0.003650881  0.005548118
    -0.168623655  7.910511554 -0.002647817    -0.000169989  0.126418028  0.022635913
    -0.264636874 -1.657707579  9.256049874     0.000055449  0.000037347  0.108045721
  length of vectors
     5.841597495  7.912309018  9.407044507     0.171312645  0.128428701  0.108045742

VASP's OUTCAR for polymorph S17, relaxed in r2SCAN+D3(BJ)
  FREE ENERGIE OF THE ION-ELECTRON SYSTEM (eV)
  ---------------------------------------------------
  free  energy   TOTEN  =      -280.67799422 eV
  energy  without entropy=     -280.67799422  energy(sigma->0) =     -280.67799422
 Edisp (eV)   -1.70647
  in kB      -4.32939    -2.46758    -2.50799     0.01728    -0.17446     0.01849
  external pressure =       -3.10 kB  Pullay stress =        0.00 kB
 VOLUME and BASIS-vectors are now :
 -----------------------------------------------------------------------------
  energy-cutoff  :      600.00
  volume of cell :      431.24
      direct lattice vectors                 reciprocal lattice vectors
     5.819809017 -0.003051816  0.006226898     0.171826609  0.001411924  0.001005416
    -0.064525746  7.840540495  0.016902026     0.000049246  0.127507139  0.016465148
    -0.045258878 -1.220026172  9.448094724    -0.000113333 -0.000229033  0.105811327
  length of vectors
     5.819813148  7.840824223  9.526647161     0.171835351  0.128565835  0.105811636

VASP's OUTCAR for polymorph S17, relaxed in r2SCAN+D4
  FREE ENERGIE OF THE ION-ELECTRON SYSTEM (eV)
  ---------------------------------------------------
  free  energy   TOTEN  =      -280.26291980 eV
  energy  without entropy=     -280.26291980  energy(sigma->0) =     -280.26291980
  Edisp (eV):   -1.27644
  in kB      -4.28623    -2.59557    -2.58173    -0.03682    -0.20772     0.08840
  external pressure =       -3.15 kB  Pullay stress =        0.00 kB
 VOLUME and BASIS-vectors are now :
 -----------------------------------------------------------------------------
  energy-cutoff  :      600.00
  volume of cell :      436.65
      direct lattice vectors                 reciprocal lattice vectors
     5.829335757 -0.004104516  0.003809280     0.171546447  0.001439913  0.001068871
    -0.066042431  7.860512764  0.010184980     0.000078820  0.127197527  0.016438035
    -0.049030421 -1.231258259  9.527712589    -0.000068670 -0.000136548  0.104938987
  length of vectors
     5.829338446  7.860796795  9.607065528     0.171555820  0.128255316  0.104939098

VASP's OUTCAR for polymorph S17, relaxed in r2SCAN+rVV10
  FREE ENERGIE OF THE ION-ELECTRON SYSTEM (eV)
  ---------------------------------------------------
  free  energy   TOTEN  =      -275.60693508 eV
  energy  without entropy=     -275.60693508  energy(sigma->0) =     -275.60693508
  in kB      -4.47858    -2.69347    -2.60545     0.01293    -0.26496     0.03793
  external pressure =       -3.26 kB  Pullay stress =        0.00 kB
 VOLUME and BASIS-vectors are now :
 -----------------------------------------------------------------------------
  energy-cutoff  :      600.00
  volume of cell :      431.11
      direct lattice vectors                 reciprocal lattice vectors
     5.830555024  0.006700194  0.008358413     0.171506446  0.001518274  0.001442425
    -0.069557626  7.852585185  0.004992683    -0.000170531  0.127334351  0.016884278
    -0.068130247 -1.248492090  9.414930765    -0.000152170 -0.000068873  0.106204036
  length of vectors
     5.830564865  7.852894834  9.497594198     0.171519232  0.128448997  0.106204167

VASP's OUTCAR for polymorph S19, relaxed in r2SCAN+D3(BJ)
  FREE ENERGIE OF THE ION-ELECTRON SYSTEM (eV)
  ---------------------------------------------------
  free  energy   TOTEN  =      -280.70830534 eV
  energy  without entropy=     -280.70830534  energy(sigma->0) =     -280.70830534
 Edisp (eV)   -1.74399
  in kB      -2.47826    -2.99602    -2.70018     0.01108     0.12892     0.03018
  external pressure =       -2.72 kB  Pullay stress =        0.00 kB
 VOLUME and BASIS-vectors are now :
 -----------------------------------------------------------------------------
  energy-cutoff  :      600.00
  volume of cell :      422.66
      direct lattice vectors                 reciprocal lattice vectors
     5.803680302 -0.004366998 -0.000428595     0.172299001 -0.002296731 -0.050520821
     0.102943944  7.832596967 -0.004992579     0.000094208  0.127654406 -0.024994111
     2.750055247  1.818137972  9.296285929     0.000007994  0.000068451  0.107554089
  length of vectors
     5.803681960  7.833275026  9.863536973     0.179567742  0.130078292  0.107554111

VASP's OUTCAR for polymorph S19, relaxed in r2SCAN+D4
  FREE ENERGIE OF THE ION-ELECTRON SYSTEM (eV)
  ---------------------------------------------------
  free  energy   TOTEN  =      -280.28284978 eV
  energy  without entropy=     -280.28284978  energy(sigma->0) =     -280.28284978
  Edisp (eV):   -1.30361
  in kB      -2.40554    -2.86481    -2.52461    -0.01752     0.10848     0.02650
  external pressure =       -2.60 kB  Pullay stress =        0.00 kB
 VOLUME and BASIS-vectors are now :
 -----------------------------------------------------------------------------
  energy-cutoff  :      600.00
  volume of cell :      427.29
      direct lattice vectors                 reciprocal lattice vectors
     5.814893425 -0.008290929  0.002574139     0.171991310 -0.002211758 -0.050298081
     0.097862356  7.854346737 -0.010744726     0.000192434  0.127281785 -0.024746347
     2.758931113  1.814491222  9.354212932    -0.000047108  0.000146811  0.106889119
  length of vectors
     5.814899905  7.854963727  9.919948531     0.179208815  0.129665229  0.106889230

VASP's OUTCAR for polymorph S19, relaxed in r2SCAN+rVV10
  FREE ENERGIE OF THE ION-ELECTRON SYSTEM (eV)
  ---------------------------------------------------
  free  energy   TOTEN  =      -275.62915061 eV
  energy  without entropy=     -275.62915061  energy(sigma->0) =     -275.62915061
  in kB      -2.57113    -2.98991    -2.82127     0.14638     0.09476    -0.12104
  external pressure =       -2.79 kB  Pullay stress =        0.00 kB
 VOLUME and BASIS-vectors are now :
 -----------------------------------------------------------------------------
  energy-cutoff  :      600.00
  volume of cell :      423.08
      direct lattice vectors                 reciprocal lattice vectors
     5.814337422  0.007987163 -0.019674862     0.171817961 -0.001926196 -0.051221886
     0.098382323  7.841401574  0.035136767    -0.000258401  0.127641452 -0.024545810
     2.786140960  1.789918419  9.278481552     0.000365316 -0.000487451  0.107760593
  length of vectors
     5.814376196  7.842097444  9.851731285     0.179300875  0.129980398  0.107762315

VASP's OUTCAR for polymorph S30, relaxed in r2SCAN+D3(BJ)
  FREE ENERGIE OF THE ION-ELECTRON SYSTEM (eV)
  ---------------------------------------------------
  free  energy   TOTEN  =      -280.69738103 eV
  energy  without entropy=     -280.69738103  energy(sigma->0) =     -280.69738103
 Edisp (eV)   -1.73636
  in kB      -4.68458    -2.94833    -3.09658     0.17081     0.07822     0.10536
  external pressure =       -3.58 kB  Pullay stress =        0.00 kB
 VOLUME and BASIS-vectors are now :
 -----------------------------------------------------------------------------
  energy-cutoff  :      600.00
  volume of cell :      424.80
      direct lattice vectors                 reciprocal lattice vectors
     5.816868712 -0.003709685  0.012160778     0.171913751 -0.001804953 -0.000527418
     0.082134876  7.827763807 -0.016363421     0.000144637  0.127685687 -0.030233123
     0.051788786  2.207864808  9.324879290    -0.000223943  0.000226418  0.107187628
  length of vectors
     5.816882607  7.828211808  9.582834803     0.171924035  0.131216224  0.107188101

VASP's OUTCAR for polymorph S30, relaxed in r2SCAN+D4
  FREE ENERGIE OF THE ION-ELECTRON SYSTEM (eV)
  ---------------------------------------------------
  free  energy   TOTEN  =      -280.27334840 eV
  energy  without entropy=     -280.27334840  energy(sigma->0) =     -280.27334840
  Edisp (eV):   -1.30059
  in kB      -4.34513    -2.67876    -2.87530     0.15292     0.11186     0.13230
  external pressure =       -3.30 kB  Pullay stress =        0.00 kB
 VOLUME and BASIS-vectors are now :
 -----------------------------------------------------------------------------
  energy-cutoff  :      600.00
  volume of cell :      428.82
      direct lattice vectors                 reciprocal lattice vectors
     5.826884449 -0.006737938  0.011733783     0.171617350 -0.001711267 -0.000511331
     0.078210930  7.848244499 -0.015822098     0.000207859  0.127354298 -0.030089460
     0.050005540  2.214338609  9.372582124    -0.000214501  0.000217132  0.106644029
  length of vectors
     5.826900159  7.848650139  9.630736820     0.171626644  0.130860750  0.106644466

VASP's OUTCAR for polymorph S30, relaxed in r2SCAN+rVV10
  FREE ENERGIE OF THE ION-ELECTRON SYSTEM (eV)
  ---------------------------------------------------
  free  energy   TOTEN  =      -275.61487810 eV
  energy  without entropy=     -275.61487810  energy(sigma->0) =     -275.61487810
  in kB      -4.81444    -3.12261    -3.18419    -0.02043     0.02371     0.22002
  external pressure =       -3.71 kB  Pullay stress =        0.00 kB
 VOLUME and BASIS-vectors are now :
 -----------------------------------------------------------------------------
  energy-cutoff  :      600.00
  volume of cell :      425.14
      direct lattice vectors                 reciprocal lattice vectors
     5.826736875  0.003154107 -0.000680941     0.171623608 -0.001817915 -0.000185562
     0.083030359  7.838858546 -0.002211064    -0.000072628  0.127561729 -0.030608327
     0.033719235  2.233292593  9.307278335     0.000012539  0.000030171  0.107435510
  length of vectors
     5.826737768  7.839298580  9.571528759     0.171633337  0.131182582  0.107435515

VASP's OUTCAR for polymorph S962, relaxed in r2SCAN+D3(BJ)
  FREE ENERGIE OF THE ION-ELECTRON SYSTEM (eV)
  ---------------------------------------------------
  free  energy   TOTEN  =      -139.58297983 eV
  energy  without entropy=     -139.58297983  energy(sigma->0) =     -139.58297983
 Edisp (eV)   -0.68327
  in kB      -2.18204    -2.13360    -2.26065     0.02289     0.01359    -0.06582
  external pressure =       -2.19 kB  Pullay stress =        0.00 kB
 VOLUME and BASIS-vectors are now :
 -----------------------------------------------------------------------------
  energy-cutoff  :      600.00
  volume of cell :      264.46
      direct lattice vectors                 reciprocal lattice vectors
     5.022403729  0.006415775 -0.002722574     0.199104887 -0.000430154 -0.006475943
     0.015049349  6.511845686  0.030157723    -0.000206357  0.153652849 -0.018586798
     0.265260787  0.979032481  8.090494780     0.000067771 -0.000572893  0.123668939
  length of vectors
     5.022408565  6.511932909  8.153831840     0.199210640  0.154773091  0.123670284

VASP's OUTCAR for polymorph S962, relaxed in r2SCAN+D4
  FREE ENERGIE OF THE ION-ELECTRON SYSTEM (eV)
  ---------------------------------------------------
  free  energy   TOTEN  =      -139.42894199 eV
  energy  without entropy=     -139.42894199  energy(sigma->0) =     -139.42894199
  Edisp (eV):   -0.51921
  in kB      -2.09226    -2.13776    -2.24993     0.02373    -0.00756    -0.01325
  external pressure =       -2.16 kB  Pullay stress =        0.00 kB
 VOLUME and BASIS-vectors are now :
 -----------------------------------------------------------------------------
  energy-cutoff  :      600.00
  volume of cell :      268.94
      direct lattice vectors                 reciprocal lattice vectors
     5.079626343  0.007558983  0.012152018     0.196882436 -0.000479132 -0.007042944
     0.016608910  6.526458575  0.020299633    -0.000184337  0.153279815 -0.018291123
     0.292684176  0.968841015  8.115949022    -0.000294331 -0.000382666  0.123270475
  length of vectors
     5.079646503  6.526511278  8.178810761     0.197008949  0.154367422  0.123271420

VASP's OUTCAR for polymorph S962, relaxed in r2SCAN+rVV10
  FREE ENERGIE OF THE ION-ELECTRON SYSTEM (eV)
  ---------------------------------------------------
  free  energy   TOTEN  =      -137.06313825 eV
  energy  without entropy=     -137.06313825  energy(sigma->0) =     -137.06313825
  in kB      -1.90981    -1.85736    -2.25718    -0.02485     0.07703     0.00721
  external pressure =       -2.01 kB  Pullay stress =        0.00 kB
 VOLUME and BASIS-vectors are now :
 -----------------------------------------------------------------------------
  energy-cutoff  :      600.00
  volume of cell :      262.32
      direct lattice vectors                 reciprocal lattice vectors
     4.993465108 -0.017994429 -0.077658634     0.200107784 -0.000940458 -0.009681349
     0.029839467  6.478033801 -0.012519694     0.000274433  0.154331554 -0.018114358
     0.396417851  0.950183339  8.101421987     0.001918618  0.000229484  0.123314324
  length of vectors
     4.994101366  6.478114622  8.166580294     0.200344049  0.155391229  0.123329462

VASP's OUTCAR for polymorph S992, relaxed in r2SCAN+D3(BJ)
  FREE ENERGIE OF THE ION-ELECTRON SYSTEM (eV)
  ---------------------------------------------------
  free  energy   TOTEN  =      -139.55097698 eV
  energy  without entropy=     -139.55097698  energy(sigma->0) =     -139.55097698
 Edisp (eV)   -0.66384
  in kB      -2.06014    -2.07036    -2.26321     0.00474     0.00664     0.07460
  external pressure =       -2.13 kB  Pullay stress =        0.00 kB
 VOLUME and BASIS-vectors are now :
 -----------------------------------------------------------------------------
  energy-cutoff  :      600.00
  volume of cell :      271.66
      direct lattice vectors                 reciprocal lattice vectors
     5.080167371  0.000523429  0.002005829     0.196842700 -0.000017177  0.003065442
     0.000600120  6.550368580 -0.001831756    -0.000015832  0.152663239  0.000259116
    -0.127132573 -0.013869204  8.163547900    -0.000048369  0.000034259  0.122495064
  length of vectors
     5.080167794  6.550368864  8.164549550     0.196866568  0.152663460  0.122495079

VASP's OUTCAR for polymorph S992, relaxed in r2SCAN+D4
  FREE ENERGIE OF THE ION-ELECTRON SYSTEM (eV)
  ---------------------------------------------------
  free  energy   TOTEN  =      -139.40212631 eV
  energy  without entropy=     -139.40212631  energy(sigma->0) =     -139.40212631
  Edisp (eV):   -0.50645
  in kB      -1.90110    -1.98093    -2.25313     0.00659     0.00794     0.08449
  external pressure =       -2.05 kB  Pullay stress =        0.00 kB
 VOLUME and BASIS-vectors are now :
 -----------------------------------------------------------------------------
  energy-cutoff  :      600.00
  volume of cell :      275.79
      direct lattice vectors                 reciprocal lattice vectors
     5.124368848  0.000176525  0.003991085     0.195143661 -0.000003779  0.002982422
     0.000150975  6.577480163 -0.001545003    -0.000005433  0.152033965  0.000251669
    -0.125050381 -0.013548819  8.182188289    -0.000095188  0.000028710  0.122215286
  length of vectors
     5.124370406  6.577480346  8.183155037     0.195166450  0.152034174  0.122215327

VASP's OUTCAR for polymorph S992, relaxed in r2SCAN+rVV10
  FREE ENERGIE OF THE ION-ELECTRON SYSTEM (eV)
  ---------------------------------------------------
  free  energy   TOTEN  =      -137.03073459 eV
  energy  without entropy=     -137.03073459  energy(sigma->0) =     -137.03073459
  in kB      -1.96048    -1.93798    -2.11170     0.01928    -0.02721     0.02089
  external pressure =       -2.00 kB  Pullay stress =        0.00 kB
 VOLUME and BASIS-vectors are now :
 -----------------------------------------------------------------------------
  energy-cutoff  :      600.00
  volume of cell :      268.82
      direct lattice vectors                 reciprocal lattice vectors
     5.044479759  0.000651511 -0.011863079     0.198242784  0.000028358  0.002674625
    -0.000921105  6.521555724 -0.000872813    -0.000019344  0.153337669  0.000195462
    -0.110247008 -0.010430355  8.171600850     0.000287796  0.000016419  0.122378946
  length of vectors
     5.044493750  6.521555848  8.172351170     0.198260828  0.153337795  0.122379286

VASP's OUTCAR for polymorph S1192, relaxed in r2SCAN+D3(BJ)
  FREE ENERGIE OF THE ION-ELECTRON SYSTEM (eV)
  ---------------------------------------------------
  free  energy   TOTEN  =      -139.56388428 eV
  energy  without entropy=     -139.56388428  energy(sigma->0) =     -139.56388428
 Edisp (eV)   -0.70771
  in kB      -1.98460    -2.05569    -2.18742     0.01857    -0.00113     0.08350
  external pressure =       -2.08 kB  Pullay stress =        0.00 kB
 VOLUME and BASIS-vectors are now :
 -----------------------------------------------------------------------------
  energy-cutoff  :      600.00
  volume of cell :      255.84
      direct lattice vectors                 reciprocal lattice vectors
     4.902765863  0.001541930 -0.005216872     0.203947425 -0.001214629 -0.018286783
     0.038660559  6.516228339 -0.001644762    -0.000072449  0.153457700 -0.022729866
     0.725019342  1.186345030  8.007141663     0.000132862  0.000030731  0.124871928
  length of vectors
     4.902768881  6.516343232  8.126954238     0.204769221  0.155131937  0.124872002

VASP's OUTCAR for polymorph S1192, relaxed in r2SCAN+D4
  FREE ENERGIE OF THE ION-ELECTRON SYSTEM (eV)
  ---------------------------------------------------
  free  energy   TOTEN  =      -139.40315710 eV
  energy  without entropy=     -139.40315710  energy(sigma->0) =     -139.40315710
  Edisp (eV):   -0.53421
  in kB      -1.95531    -2.34360    -2.43585     0.01691    -0.02896     0.09514
  external pressure =       -2.24 kB  Pullay stress =        0.00 kB
 VOLUME and BASIS-vectors are now :
 -----------------------------------------------------------------------------
  energy-cutoff  :      600.00
  volume of cell :      261.11
      direct lattice vectors                 reciprocal lattice vectors
     4.962456113  0.001972261 -0.006981923     0.201488094 -0.001233528 -0.018133912
     0.039678168  6.540400712 -0.004030486    -0.000092517  0.152882483 -0.022570726
     0.731153621  1.187886199  8.043132726     0.000174857  0.000075540  0.124302614
  length of vectors
     4.962461417  6.540522309  8.163188304     0.202306234  0.154539638  0.124302760

VASP's OUTCAR for polymorph S1192, relaxed in r2SCAN+rVV10
  FREE ENERGIE OF THE ION-ELECTRON SYSTEM (eV)
  ---------------------------------------------------
  free  energy   TOTEN  =      -137.04756420 eV
  energy  without entropy=     -137.04756420  energy(sigma->0) =     -137.04756420
  in kB      -2.72511    -2.67428    -2.57918    -0.02787    -0.08938    -0.02362
  external pressure =       -2.66 kB  Pullay stress =        0.00 kB
 VOLUME and BASIS-vectors are now :
 -----------------------------------------------------------------------------
  energy-cutoff  :      600.00
  volume of cell :      254.35
      direct lattice vectors                 reciprocal lattice vectors
     4.885774769 -0.001730544 -0.002025509     0.204667708 -0.001194739 -0.018568262
     0.038789287  6.492726586  0.009790928     0.000045235  0.154052169 -0.022507034
     0.734407165  1.171447134  8.019590364     0.000051638 -0.000188380  0.124717437
  length of vectors
     4.885775495  6.492849836  8.137903408     0.205511747  0.155687634  0.124717590

VASP's OUTCAR for polymorph S1182, relaxed in r2SCAN+D3(BJ)
  FREE ENERGIE OF THE ION-ELECTRON SYSTEM (eV)
  ---------------------------------------------------
  free  energy   TOTEN  =      -139.53297328 eV
  energy  without entropy=     -139.53297328  energy(sigma->0) =     -139.53297328
 Edisp (eV)   -0.64905
  in kB      -1.99285    -1.97176    -2.05650    -0.00244    -0.00277     0.01116
  external pressure =       -2.01 kB  Pullay stress =        0.00 kB
 VOLUME and BASIS-vectors are now :
 -----------------------------------------------------------------------------
  energy-cutoff  :      600.00
  volume of cell :      278.10
      direct lattice vectors                 reciprocal lattice vectors
     5.630824586 -0.015313647  0.005219226     0.177447934 -0.057807001 -0.012152713
     2.180090603  6.695000756 -0.013605409     0.000463969  0.149085812 -0.063128068
     1.518737551  3.113737906  7.364692218    -0.000124897  0.000316385  0.135674990
  length of vectors
     5.630847828  7.041023737  8.138834005     0.187021676  0.161901042  0.135675417

VASP's OUTCAR for polymorph S1182, relaxed in r2SCAN+D4
  FREE ENERGIE OF THE ION-ELECTRON SYSTEM (eV)
  ---------------------------------------------------
  free  energy   TOTEN  =      -139.38643939 eV
  energy  without entropy=     -139.38643939  energy(sigma->0) =     -139.38643939
  Edisp (eV):   -0.49296
  in kB      -1.65015    -1.53164    -1.95836    -0.06810    -0.12465     0.17358
  external pressure =       -1.71 kB  Pullay stress =        0.00 kB
 VOLUME and BASIS-vectors are now :
 -----------------------------------------------------------------------------
  energy-cutoff  :      600.00
  volume of cell :      282.97
      direct lattice vectors                 reciprocal lattice vectors
     5.664332572 -0.022940817  0.001398416     0.176314713 -0.057183804 -0.012166009
     2.184097022  6.742018563 -0.036645607     0.000613944  0.147785459 -0.062402590
     1.518510626  3.111235746  7.383149949    -0.000030348  0.000744351  0.135136119
  length of vectors
     5.664379200  7.087061239  8.154542633     0.185754885  0.160421327  0.135138173

VASP's OUTCAR for polymorph S1182, relaxed in r2SCAN+rVV10
  FREE ENERGIE OF THE ION-ELECTRON SYSTEM (eV)
  ---------------------------------------------------
  free  energy   TOTEN  =      -137.00188596 eV
  energy  without entropy=     -137.00188596  energy(sigma->0) =     -137.00188596
  in kB      -2.29907    -2.15579    -2.34519    -0.14787     0.17034     0.11757
  external pressure =       -2.27 kB  Pullay stress =        0.00 kB
 VOLUME and BASIS-vectors are now :
 -----------------------------------------------------------------------------
  energy-cutoff  :      600.00
  volume of cell :      275.07
      direct lattice vectors                 reciprocal lattice vectors
     5.600397670  0.005604425 -0.016559710     0.178579064 -0.058307959 -0.012863160
     2.179928105  6.665723137  0.048573693    -0.000334718  0.150584217 -0.062236190
     1.530989285  3.058314106  7.391541575     0.000402281 -0.001120199  0.135669944
  length of vectors
     5.600424957  7.013295294  8.144452113     0.188297002  0.162938829  0.135675165

VASP's OUTCAR for polymorph S1352, relaxed in r2SCAN+D3(BJ)
  FREE ENERGIE OF THE ION-ELECTRON SYSTEM (eV)
  ---------------------------------------------------
  free  energy   TOTEN  =      -139.53710842 eV
  energy  without entropy=     -139.53710842  energy(sigma->0) =     -139.53710842
 Edisp (eV)   -0.68109
  in kB      -2.29111    -1.99462    -1.78430     0.07142    -0.08879     0.10830
  external pressure =       -2.02 kB  Pullay stress =        0.00 kB
 VOLUME and BASIS-vectors are now :
 -----------------------------------------------------------------------------
  energy-cutoff  :      600.00
  volume of cell :      265.24
      direct lattice vectors                 reciprocal lattice vectors
     5.781114845  0.003711782  0.008487058     0.172872752  0.061784930  0.044000495
    -2.432881859  6.822783468 -0.021959300    -0.000204881  0.146737313  0.075383338
    -0.477148935 -3.458873316  6.731567389    -0.000218624  0.000400780  0.148744248
  length of vectors
     5.781122267  7.243602046  7.583236462     0.188781380  0.164968266  0.148744949

VASP's OUTCAR for polymorph S1352, relaxed in r2SCAN+D4
  FREE ENERGIE OF THE ION-ELECTRON SYSTEM (eV)
  ---------------------------------------------------
  free  energy   TOTEN  =      -139.38263863 eV
  energy  without entropy=     -139.38263863  energy(sigma->0) =     -139.38263863
  Edisp (eV):   -0.51479
  in kB      -2.44165    -2.30113    -1.99744     0.08061    -0.10508     0.11855
  external pressure =       -2.25 kB  Pullay stress =        0.00 kB
 VOLUME and BASIS-vectors are now :
 -----------------------------------------------------------------------------
  energy-cutoff  :      600.00
  volume of cell :      270.73
      direct lattice vectors                 reciprocal lattice vectors
     5.833205726  0.016636497  0.019369029     0.171113412  0.061134180  0.043533867
    -2.439624490  6.856153721 -0.038886240    -0.000666237  0.146043845  0.075204487
    -0.476556551 -3.491693220  6.776494663    -0.000492911  0.000663320  0.147876042
  length of vectors
     5.833261607  7.277370654  7.638056534     0.186848562  0.164271006  0.147878351
